# Phonons of CrBr2 in DFT: Li2Cr2AsBr5

Calculated with VASP (r²SCAN+rVV10) and phonopy.

## The displacements

| Run | Atom | Displacement (Å) | Energy above the undisplaced cell (meV) | Restoring force over displacement (eV/Å²) | Electronic steps |
| --- | --- | --- | --- | --- | --- |
| 1 | Cr 1 | −0.0143 −0.0140 0.0000 | 1.54 | 7.608 | 20 |
| 2 | Cr 1 | 0.0000 0.0000 −0.0200 | 1.29 | 7.017 | 20 |
| 3 | Br 17 | −0.0143 −0.0140 0.0000 | 0.91 | 4.555 | 19 |
| 4 | Br 17 | 0.0000 0.0000 −0.0200 | 1.37 | 5.669 | 40 |
| 5 | Br 33 | −0.0143 −0.0140 0.0000 | 0.92 | 4.455 | 19 |
| 6 | Br 33 | 0.0000 0.0000 −0.0200 | 0.90 | 5.435 | 21 |
| 7 | Cr 1 | 0.0143 0.0140 0.0000 | 1.64 | 7.543 | 19 |
| 8 | Cr 1 | 0.0000 0.0000 0.0200 | 1.49 | 6.966 | 20 |
| 9 | Br 17 | 0.0143 0.0140 0.0000 | 1.01 | 4.374 | 20 |
| 10 | Br 17 | 0.0000 0.0000 0.0200 | 0.82 | 5.355 | 40 |
| 11 | Br 33 | 0.0143 0.0140 0.0000 | 0.95 | 4.296 | 19 |
| 12 | Br 33 | 0.0000 0.0000 0.0200 | 1.30 | 5.529 | 19 |

## The run that the report quotes

```
DAV:  14    -0.729229100318E+03   -0.84509E-03   -0.11436E-02 16272   0.809E-01    0.123E-01
DAV:  15    -0.729229306944E+03   -0.20663E-03   -0.22694E-03 17704   0.221E-01    0.721E-02
DAV:  16    -0.729229278673E+03    0.28271E-04   -0.48328E-04 17032   0.130E-01    0.330E-02
DAV:  17    -0.729229306823E+03   -0.28150E-04   -0.16725E-04 15728   0.397E-02    0.114E-02
DAV:  18    -0.729229305404E+03    0.14193E-05   -0.24738E-05 10112   0.291E-02    0.786E-03
DAV:  19    -0.729229302853E+03    0.25506E-05   -0.13861E-05 11336   0.148E-02    0.440E-03
DAV:  20    -0.729229302556E+03    0.29778E-06   -0.24048E-06  8568   0.147E-02
   1 F= -.72922930E+03 E0= -.72922930E+03  d E =-.288801E-16  mag=    63.9999
```

```
  FREE ENERGIE OF THE ION-ELECTRON SYSTEM (eV)
  ---------------------------------------------------
  free  energy   TOTEN  =      -729.22930256 eV

  energy  without entropy=     -729.22930256  energy(sigma->0) =     -729.22930256
 POSITION                                       TOTAL-FORCE (eV/Angst)
 -----------------------------------------------------------------------------------
     -3.65661      1.12946    -10.79535         0.157141      0.055086      0.044778
     -7.28460      1.14343    -10.79535        -0.015897      0.004307     -0.000260
    -10.92690      1.14343    -10.79535        -0.002566     -0.006879     -0.003734
     -7.28460     -5.96823    -10.79535        -0.015578      0.004366     -0.000275
     -5.46345      4.69926    -10.79535         0.009954     -0.001234     -0.008186
     -9.10575      4.69926    -10.79535         0.000379     -0.001131     -0.008296
     -5.46345     -2.41240    -10.79535        -0.000888     -0.012136     -0.004039
     -9.10575     -2.41240    -10.79535        -0.009845     -0.011771     -0.004103
     -9.10575     -4.69926     -4.61702        -0.004121      0.001880     -0.005124
     -5.46345      2.41240     -4.61702         0.005837      0.002268     -0.004729
     -9.10575      2.41240     -4.61702        -0.005382      0.001421     -0.004573
     -5.46345     -4.69926     -4.61702         0.003128      0.001188     -0.004870
    -10.92690     -1.14343     -4.61702        -0.000379      0.004673     -0.004624
     -7.28460      5.96823     -4.61702         0.000086     -0.001075     -0.003091
     -3.64230     -1.14343     -4.61702         0.000766      0.005364     -0.004545
     -7.28460     -1.14343     -4.61702        -0.001127     -0.002537     -0.003741
     -9.10575     -5.03245     -9.29545        -0.041859     -0.025694     -0.022208
     -5.46345      2.07921     -9.29545        -0.019648     -0.004649      0.021251
     -9.10575      2.07921     -9.29545         0.000446     -0.003586      0.013253
     -5.46345     -5.03245     -9.29545         0.002927     -0.002221      0.013330
    -10.92690     -1.47662     -9.29545        -0.000710     -0.001623      0.014323
     -7.28460      5.63504     -9.29545        -0.000666     -0.006054      0.013428
     -3.64230     -1.47662     -9.29545        -0.001827     -0.002290      0.018297
     -7.28460     -1.47662     -9.29545         0.002406     -0.002335      0.012637
     -3.64230      1.47662     -3.11712        -0.000562      0.002506      0.013970
     -7.28460      1.47662     -3.11712         0.000008      0.003776      0.013781
    -10.92691      1.47662     -3.11712         0.000078      0.002828      0.013993
     -7.28460     -5.63504     -3.11712        -0.000040      0.004197      0.013207
     -5.46345      5.03245     -3.11712         0.000288      0.003454      0.013253
     -9.10576      5.03245     -3.11712        -0.000878      0.003007      0.013130
     -5.46345     -2.07921     -3.11712         0.000425      0.003623      0.014145
     -9.10575     -2.07921     -3.11712        -0.000402      0.003600      0.013442
     -3.64230      3.35229     -6.11768        -0.000482     -0.000961     -0.009120
     -7.28460      3.35229     -6.11768        -0.000045     -0.002738     -0.009267
    -10.92690      3.35229     -6.11768         0.000063     -0.000762     -0.009673
     -7.28460     -3.75937     -6.11768         0.000374     -0.002457     -0.008180
    -12.74805     -0.20354     -6.11768        -0.000245     -0.001594     -0.009278
     -1.82115     -0.20354     -6.11768        -0.000294     -0.001746     -0.009155
     -5.46345     -0.20354     -6.11768        -0.000226     -0.001569     -0.009568
     -9.10575     -0.20354     -6.11768         0.000240     -0.001468     -0.009283
     -1.82115      0.20354    -12.29601        -0.019644      0.000274     -0.001575
     -5.46345      0.20354    -12.29601        -0.044261     -0.021801     -0.047632
     -9.10575      0.20354    -12.29601         0.002588      0.002709     -0.009375
    -12.74805      0.20354    -12.29601         0.000961      0.001549     -0.009434
    -10.92690     -3.35229    -12.29601        -0.001681      0.001402     -0.005053
     -7.28460      3.75937    -12.29601        -0.000634      0.000576     -0.008750
     -3.64230     -3.35229    -12.29601        -0.000719      0.001900     -0.008961
     -7.28460     -3.35229    -12.29601         0.002510      0.004357     -0.009514
 -----------------------------------------------------------------------------------
    total drift:                                0.006498      0.005533     -0.018432
```

## Frequencies at the wave vectors that the supercell holds, in THz

(0.000, 0.500, 0.000): 1.40 1.44 1.55 1.59 2.31 2.38 2.76 2.79 3.34 3.38 3.62 3.74 4.96 5.02 7.19 7.22 8.10 8.18

(−0.250, 0.125, 0.000): 1.54 1.67 1.76 1.85 2.43 2.49 2.92 3.00 3.04 3.11 4.21 4.30 4.75 4.79 7.43 7.50 7.84 8.01

(0.500, 0.250, 0.000): 2.05 2.13 2.39 2.40 2.48 2.49 3.07 3.08 3.67 3.73 4.01 4.14 4.86 4.88 7.05 7.05 8.14 8.22

Further known sources of error: the phonons' missing dipole–dipole term.
